# Powder patterns and thermal motion: FrMnCl3, polymorph S24

DFT here is VASP in r²SCAN+rVV10.

The nominal charges in FrMnCl3 are Fr +1, Mn +2 and Cl -1.

Conventional cell of polymorph S24 at 300 K, from DFT's static cell and PET-MAD's expansion by zero-point and thermal motion together
| Space group | a (Å) | b | c | α (°) | β | γ |
| --- | --- | --- | --- | --- | --- | --- |
| P1 | 7.532 | 8.009 | 9.037 | 101.5 | 106.7 | 96.5 |

Its highest X-ray peaks from 2θ = 3.1° to 70°, simulated for a wavelength of 1.5406 Å and lines 0.12° wide, each given by the reflection that adds the most at its top
| h k l | d (Å) | 2θ (°) | Peak's height (highest = 100) |
| --- | --- | --- | --- |
| −1 1 1 | 4.936 | 17.96 | 95 |
| 1 1 0 | 4.810 | 18.43 | 94 |
| 1 −1 1 | 4.593 | 19.31 | 100 |
| 1 1 −2 | 3.964 | 22.41 | 91 |
| 0 2 −1 | 3.883 | 22.88 | 74 |
| 0 2 1 | 3.223 | 27.66 | 99 |

Mean square displacements in S24 at 300 K, in PET-MAD (Å²)
| Cl | Mn | Fr |
| --- | --- | --- |
| 0.0327 | 0.0182 | 0.0414 |

Limits and warnings
Texture, absorption, anomalous scattering and diffuse scattering are left out.
The peaks' angles have no error bar, since PET-MAD's relaxed structure is too far from DFT's for their lines to be compared.
For these phonons DFT's structure of S24 was relaxed afresh in PET-MAD, which changed it by −5.1% in volume and up to 1.46 Å in an atom's place. Only the thermal motion and expansion come from the result, which can differ from the search's structure too.
In S24 58% of the rms force at 300 K isn't harmonic, so its values at that temperature and above are rough.
For Fr in S24 53% of the rms force isn't harmonic at 100 K, so that element's motion is rough from there.
No separate long-range electric term is added to the phonons, so the splitting of longitudinal from transverse optical modes is missing at Γ and rough near it.
Fluorescence from Mn would raise the background at this wavelength (copper Kα₁).
No neutron scattering length is tabulated for Fr in pymatgen, so there is no neutron pattern.

Potential
The potential here is PET-MAD (pet-mad-s v1.6.0), an open one that learned r²SCAN and covers these elements. It has no spin–orbit coupling, and no bar covers that. Fr is given a mass of 223.02, and the heat and damage of radioactive decay are left out.


The expansion behind the warm cell proved to hang on the size of the strains used to find it, so that cell and its lines' angles
  are rough.